# A search for the first reaction for S1: Mg3TeI10

Its self-consistent runs, the preliminary ones and those for corrections included. Energies and band edges depend on the cutoff and k-points, and different programs and functionals share no zero
| Program | Functional | Cutoff (eV) | Cell | Å³/atom | k-points | Energy (eV) | Pressure (GPa) | Largest force (eV/Å) |
| --- | --- | --- | --- | --- | --- | --- | --- | --- |
| VASP | r2scan+rvv10 (spin) | 500 | Mg1I2 | 36.276 | 12 | −56.35275 |  | 0.0445 |
| VASP | r2scan+rvv10 | 600 | Mg1I2 | 34.425 | 7 | −56.37013 | −0.008 | 0.0004 |
| VASP | r2scan+rvv10 | 600 | Mg1I2 | 34.425 | 31 | −56.37313 | −0.014 | 0.0041 |
| VASP | r2scan+rvv10 (spin) | 500 | Mg2Te2I12 | 41.966 | 4 | −359.17199 |  | 0.0380 |
| VASP | r2scan+rvv10 | 600 | Mg2Te2I12 | 39.559 | 4 | −359.27643 | −0.004 | 0.0014 |
| VASP | r2scan+rvv10 | 600 | Mg2Te2I12 | 39.559 | 13 | −359.29646 | −0.024 | 0.0198 |
| VASP | r2scan+rvv10 (spin) | 500 | Mg2Pt2I12 | 37.661 | 6 | −411.28634 |  | 0.0860 |
| VASP | r2scan+rvv10 | 600 | Mg2Pt2I12 | 35.710 | 4 | −411.37502 | 0.022 | 0.0040 |
| VASP | r2scan+rvv10 | 600 | Mg2Pt2I12 | 35.710 | 15 | −411.38953 | −0.002 | 0.0182 |
| VASP | r2scan+rvv10 (spin) | 500 | Te4Pt2I1 | 27.404 | 5 | −230.21473 |  | 0.1065 |
| VASP | r2scan+rvv10 | 600 | Te4Pt2I1 | 26.977 | 8 | −230.18251 | 0.025 | 0.0136 |
| VASP | r2scan+rvv10 (spin) | 500 | Te4Pt2I1 | 26.977 | 20 | −230.21355 |  | 0.1665 |
| VASP | r2scan+rvv10 | 500 | Te4Pt2I1 | 26.977 | 20 | −230.21355 |  | 0.1669 |
| VASP | r2scan+rvv10 | 600 | Te4Pt2I1 | 26.977 | 30 | −230.23912 | −0.044 | 0.1474 |
| VASP | r2scan+rvv10 (spin) | 500 | Te4Pt4I4 | 30.230 | 7 | −406.57451 |  | 0.2137 |
| VASP | r2scan+rvv10 | 600 | Te4Pt4I4 | 29.228 | 8 | −406.80690 | 0.030 | 0.0050 |
| VASP | r2scan+rvv10 (spin) | 500 | Te4Pt4I4 | 29.228 | 15 | −406.76725 |  | 0.1026 |
| VASP | r2scan+rvv10 | 500 | Te4Pt4I4 | 29.228 | 15 | −406.76725 |  | 0.1028 |
| VASP | r2scan+rvv10 (spin) | 500 | Te4Pt4I4 | 29.228 | 15 | −406.76725 |  | 0.1005 |
| VASP | r2scan+rvv10 (spin) | 500 | Te4Pt4I4 | 29.228 | 20 | −406.76725 |  | 0.1023 |
| VASP | r2scan+rvv10 (spin) | 500 | Te8Pt8I8 | 29.228 | 9 | −813.53502 |  | 0.1018 |
| VASP | r2scan+rvv10 | 600 | Te4Pt4I4 | 29.228 | 24 | −406.80823 | 0.114 | 0.1906 |
| VASP | r2scan+rvv10 | 600 | Te4Pt4I4 | 29.525 | 24 | −406.82520 | 0.010 | 0.0266 |
